# Phonons of EuCl2 in DFT: Sr6Eu3Mn2CoCl24

Calculated with VASP (r²SCAN+rVV10) and phonopy.

## The displacements

| Run | Atom | Displacement (Å) | Energy above the undisplaced cell (meV) | Restoring force over displacement (eV/Å²) | Electronic steps |
| --- | --- | --- | --- | --- | --- |
| 1 | Cl 1 | 0.0120 0.0071 0.0143 | 0.44 | 2.378 | 5 |
| 2 | Cl 1 | 0.0120 −0.0071 −0.0143 | 0.71 | 3.484 | 43 |
| 3 | Cl 1 | 0.0000 0.0200 0.0000 | 0.55 | 2.700 | 5 |
| 4 | Cl 25 | 0.0120 0.0071 0.0143 | 0.96 | 4.861 | 5 |
| 5 | Cl 25 | 0.0120 −0.0071 −0.0143 | 0.94 | 4.759 | 36 |
| 6 | Cl 25 | 0.0000 0.0200 0.0000 | 1.03 | 4.850 | 5 |
| 7 | Eu 49 | 0.0120 0.0071 0.0143 | 1.23 | 5.750 | 5 |
| 8 | Eu 49 | 0.0120 −0.0071 −0.0143 | 0.69 | 3.626 | 39 |
| 9 | Eu 49 | 0.0000 0.0200 0.0000 | 0.97 | 4.638 | 5 |
| 10 | Cl 1 | −0.0120 −0.0071 −0.0143 | 0.54 | 2.316 | 35 |
| 11 | Cl 1 | −0.0120 0.0071 0.0143 | 0.70 | 3.305 | 5 |
| 12 | Cl 1 | 0.0000 −0.0200 0.0000 | 0.59 | 2.696 | 40 |
| 13 | Cl 25 | −0.0120 −0.0071 −0.0143 | 1.03 | 4.877 | 36 |
| 14 | Cl 25 | −0.0120 0.0071 0.0143 | 1.01 | 4.990 | 36 |
| 15 | Cl 25 | 0.0000 −0.0200 0.0000 | 0.96 | 4.800 | 5 |
| 16 | Eu 49 | −0.0120 −0.0071 −0.0143 | 1.12 | 5.781 | 36 |
| 17 | Eu 49 | −0.0120 0.0071 0.0143 | 0.82 | 3.699 | 36 |
| 18 | Eu 49 | 0.0000 −0.0200 0.0000 | 0.94 | 4.622 | 5 |

## The run that the report quotes

```
       N       E                     dE             d eps       ncg     rms          rms(c)
DAV:   1    -0.141263271184E+04   -0.14126E+04   -0.80685E-05  2368   0.136E-02    0.348E-03
DAV:   2    -0.141263271421E+04   -0.23709E-05   -0.24497E-05  2552   0.972E-03    0.397E-03
DAV:   3    -0.141263271507E+04   -0.86222E-06   -0.87741E-06  2232   0.573E-03    0.382E-03
DAV:   4    -0.141263271550E+04   -0.42857E-06   -0.41755E-06  2080   0.521E-03    0.446E-03
DAV:   5    -0.141263271562E+04   -0.12333E-06   -0.19232E-06  1872   0.401E-03
   1 F= -.14126327E+04 E0= -.14126327E+04  d E =-.105913E-18  mag=   168.0000
```

```
  FREE ENERGIE OF THE ION-ELECTRON SYSTEM (eV)
  ---------------------------------------------------
  free  energy   TOTEN  =     -1412.63271562 eV

  energy  without entropy=    -1412.63271562  energy(sigma->0) =    -1412.63271562
 POSITION                                       TOTAL-FORCE (eV/Angst)
 -----------------------------------------------------------------------------------
      7.62072     -3.32227     -7.41594         0.012772      0.007719     -0.000632
      7.62072      5.53712     -7.41594         0.002980      0.002073      0.001853
      7.62072      1.10742     -7.41594        -0.007074      0.007698      0.004473
      7.62072      1.10742      1.48073         0.002737      0.000942      0.001804
      7.62072      9.96682      1.48073         0.002928      0.001701      0.001719
      7.62072      5.53712      1.48073         0.003263      0.000740      0.002153
      7.25252     16.61136      7.41594        -0.001574      0.000175     -0.001726
      7.25252     12.18167      7.41594        -0.004444      0.000440     -0.002151
      7.25252      7.75197      7.41594        -0.002969     -0.003464     -0.001781
      7.25252     12.18167     -1.48073        -0.003685     -0.000620     -0.001752
      7.25252      7.75197     -1.48073        -0.002267     -0.000457     -0.002089
      7.25252      3.32227     -1.48073        -0.002983     -0.001931     -0.001814
      3.90241     14.39652      2.96761        -0.000996      0.004567     -0.010275
      3.90241      9.96682      2.96761         0.002972     -0.000450     -0.001956
      3.90241      5.53712      2.96761         0.007149      0.004630      0.006866
     11.33903     14.39652      2.96761         0.003207     -0.001156     -0.001983
     11.33903      9.96682      2.96761         0.003021     -0.001080     -0.002079
     11.33903      5.53712      2.96761         0.002740     -0.001507     -0.001554
     10.97082     -1.10742     -2.96761        -0.002916      0.000980      0.001888
     10.97082      7.75197     -2.96761        -0.003009      0.001718      0.001429
     10.97082      3.32227     -2.96761        -0.003073      0.001342      0.002287
      3.53421     -1.10742     -2.96761        -0.003357      0.002007      0.002456
      3.53421      7.75197     -2.96761        -0.002566      0.002099      0.001236
      3.53421      3.32227     -2.96761        -0.003030     -0.000334      0.001946
      2.65156      3.34227      0.63249         0.002568     -0.098551      0.003750
      2.65156     12.18167      0.63249         0.001869     -0.000425      0.001740
      2.65156      7.75197      0.63249         0.002175     -0.000491      0.002615
     10.08817      3.32227      0.63249         0.001994     -0.001693      0.002339
     10.08817     12.18167      0.63249         0.002132     -0.001417      0.002126
     10.08817      7.75197      0.63249         0.001924     -0.001462      0.002149
     12.22168      9.96682     -0.63249        -0.001998      0.002130     -0.002365
     12.22168      5.53712     -0.63249        -0.002283      0.001373     -0.002407
     12.22168      1.10742     -0.63249        -0.001746      0.001265     -0.001858
      4.78506      9.96682     -0.63249        -0.002041      0.002216     -0.002257
      4.78506      5.53712     -0.63249         0.009054      0.010326     -0.009033
      4.78506      1.10742     -0.63249        -0.012760      0.010037      0.004528
      6.36986      3.32227      3.81584         0.002120      0.001177     -0.002058
      6.36986     12.18167      3.81584         0.001524      0.002073     -0.002585
      6.36986      7.75197      3.81584         0.002449      0.001601     -0.002009
      6.36986     -1.10742     -5.08082         0.001933      0.001177     -0.001981
      6.36986      7.75197     -5.08082         0.002380      0.002073     -0.002876
      6.36986      3.32227     -5.08082         0.001793      0.001604     -0.001659
      8.50337      9.96682     -3.81584        -0.001980     -0.001944      0.001879
      8.50337      5.53712     -3.81584        -0.001892     -0.001219      0.002136
      8.50337      1.10742     -3.81584        -0.002196     -0.002143      0.002545
      8.50337     14.39652      5.08082        -0.002096     -0.001162      0.002163
      8.50337      9.96682      5.08082        -0.002449     -0.001997      0.000107
      8.50337      5.53712      5.08082        -0.001529     -0.002140      0.004319
      9.29239      9.96682     -1.04953         0.000720     -0.001280     -0.003248
      9.29239      5.53712     -1.04953         0.000589     -0.000684     -0.003544
      9.29239      1.10742     -1.04953         0.000910     -0.000313     -0.003847
      1.85577      9.96682     -1.04953         0.000758     -0.003114     -0.003389
      1.85577      5.53712     -1.04953        -0.006141      0.025237     -0.020371
      1.85577      1.10742     -1.04953         0.006923      0.023865      0.011789
      5.58085      3.32227      1.04953        -0.000841      0.005360      0.003354
      5.58085     12.18167      1.04953         0.000530     -0.001252      0.004383
      5.58085      7.75197      1.04953        -0.002005     -0.000913      0.002862
     13.01746      3.32227      1.04953        -0.000730      0.003110      0.003298
     13.01746     12.18167      1.04953        -0.001949     -0.000610      0.003572
     13.01746      7.75197      1.04953         0.000441     -0.000471      0.003646
      5.57408     14.39652      5.49786         0.001498      0.000316      0.004703
      5.57408      9.96682      5.49786         0.001403      0.000637      0.003758
      5.57408      5.53712      5.49786        -0.000576      0.001528      0.002035
      5.57408      9.96682     -3.39880         0.000585     -0.000081      0.003817
      5.57408      5.53712     -3.39880         0.000062      0.000985      0.005272
      5.57408      1.10742     -3.39880         0.001521      0.001659      0.001364
      9.29915     -1.10742     -5.49786        -0.000609      0.002808     -0.003705
      9.29915      7.75197     -5.49786        -0.001325     -0.002457     -0.002149
      9.29915      3.32227     -5.49786        -0.000192     -0.002200     -0.004728
      9.29915      3.32227      3.39880        -0.000784     -0.000800     -0.004199
      9.29915     12.18167      3.39880        -0.000682     -0.001597     -0.002720
      9.29915      7.75197      3.39880        -0.000876      0.000029     -0.003576
 -----------------------------------------------------------------------------------
    total drift:                               -0.000130     -0.000884     -0.000302
```

## Frequencies at the wave vectors that the supercell holds, in THz

(0.333, 0.500, 0.167): 1.05 1.05 1.52 1.52 1.90 1.90 2.00 2.00 2.67 2.67 2.92 2.92 3.50 3.50 3.70 3.70 3.87 3.87 3.98 3.98 4.35 4.35 4.73 4.73 5.37 5.37 5.87 5.87 6.14 6.14 6.38 6.38 6.80 6.80 6.89 6.89

(−0.333, 0.000, 0.333): 1.23 1.41 1.51 1.60 1.96 1.96 2.23 2.29 2.33 2.56 2.81 2.83 3.38 3.39 3.64 3.75 3.76 3.84 4.15 4.28 4.33 4.55 4.66 4.73 5.41 5.49 5.66 5.76 6.22 6.22 6.55 6.56 6.68 6.74 6.76 6.88

(0.000, 0.500, 0.500): 1.40 1.40 1.55 1.55 1.59 1.59 1.67 1.67 2.55 2.55 2.58 2.58 3.57 3.57 3.89 3.89 3.99 3.99 4.05 4.05 4.33 4.33 5.05 5.05 5.71 5.71 5.73 5.73 6.25 6.25 6.46 6.46 6.81 6.81 6.86 6.86

Further known sources of error: the electrons' incomplete convergence; the phonons' missing dipole–dipole term.
